# Phonons of KTlV4AgAuO12 in DFT: KTlV6Ag2Au2O18

Calculated with VASP (r²SCAN+rVV10) and phonopy.

## The displacements

| Run | Atom | Displacement (Å) | Energy above the undisplaced cell (meV) | Restoring force over displacement (eV/Å²) | Electronic steps |
| --- | --- | --- | --- | --- | --- |
| 1 | O 1 | 0.0168 0.0108 0.0001 | 3.26 | 14.202 | 13 |
| 2 | O 1 | −0.0028 0.0000 0.0198 | 1.58 | 7.600 | 13 |
| 3 | O 4 | 0.0168 0.0108 0.0001 | 4.44 | 20.556 | 13 |
| 4 | O 4 | −0.0028 0.0000 0.0198 | 2.39 | 12.099 | 13 |
| 5 | O 7 | 0.0168 0.0108 0.0001 | 1.58 | 6.369 | 13 |
| 6 | O 7 | −0.0028 0.0000 0.0198 | 6.59 | 32.079 | 13 |
| 7 | O 10 | 0.0168 0.0108 0.0001 | 4.90 | 22.708 | 13 |
| 8 | O 10 | −0.0028 0.0000 0.0198 | 2.28 | 11.219 | 13 |
| 9 | O 13 | 0.0168 0.0108 0.0001 | 2.93 | 13.493 | 13 |
| 10 | O 13 | −0.0028 0.0000 0.0198 | 1.31 | 6.922 | 13 |
| 11 | O 16 | 0.0168 0.0108 0.0001 | 5.55 | 26.134 | 14 |
| 12 | O 16 | −0.0028 0.0000 0.0198 | 1.21 | 6.126 | 13 |
| 13 | O 19 | 0.0168 0.0108 0.0001 | 3.24 | 14.864 | 13 |
| 14 | O 19 | −0.0028 0.0000 0.0198 | 1.41 | 6.746 | 13 |
| 15 | O 22 | 0.0168 0.0108 0.0001 | 4.59 | 21.528 | 13 |
| 16 | O 22 | −0.0028 0.0000 0.0198 | 2.11 | 11.183 | 14 |
| 17 | O 25 | 0.0168 0.0108 0.0001 | 3.58 | 16.314 | 13 |
| 18 | O 25 | −0.0028 0.0000 0.0198 | 1.39 | 7.455 | 13 |
| 19 | O 28 | 0.0168 0.0108 0.0001 | 1.79 | 7.367 | 13 |
| 20 | O 28 | −0.0028 0.0000 0.0198 | 5.23 | 26.175 | 14 |
| 21 | O 31 | 0.0168 0.0108 0.0001 | 1.85 | 7.818 | 13 |
| 22 | O 31 | −0.0028 0.0000 0.0198 | 7.21 | 36.430 | 13 |
| 23 | O 34 | 0.0168 0.0108 0.0001 | 1.56 | 6.780 | 13 |
| 24 | O 34 | −0.0028 0.0000 0.0198 | 7.13 | 36.218 | 13 |
| 25 | K 37 | 0.0168 0.0108 0.0001 | 0.98 | 3.449 | 13 |
| 26 | K 37 | −0.0028 0.0000 0.0198 | 0.42 | 2.089 | 14 |
| 27 | V 40 | 0.0168 0.0108 0.0001 | 7.68 | 37.149 | 13 |
| 28 | V 40 | −0.0028 0.0000 0.0198 | 9.64 | 48.891 | 13 |
| 29 | V 43 | 0.0168 0.0108 0.0001 | 8.90 | 42.502 | 13 |
| 30 | V 43 | −0.0028 0.0000 0.0198 | 5.70 | 28.470 | 13 |
| 31 | V 46 | 0.0168 0.0108 0.0001 | 7.96 | 37.496 | 13 |
| 32 | V 46 | −0.0028 0.0000 0.0198 | 9.31 | 45.608 | 13 |
| 33 | V 49 | 0.0168 0.0108 0.0001 | 7.06 | 34.038 | 13 |
| 34 | V 49 | −0.0028 0.0000 0.0198 | 8.35 | 41.519 | 13 |
| 35 | Ag 52 | 0.0168 0.0108 0.0001 | 0.79 | 2.744 | 13 |
| 36 | Ag 52 | −0.0028 0.0000 0.0198 | 0.83 | 4.084 | 13 |
| 37 | Au 55 | 0.0168 0.0108 0.0001 | 2.25 | 10.158 | 13 |
| 38 | Au 55 | −0.0028 0.0000 0.0198 | 3.55 | 17.268 | 13 |
| 39 | Tl 58 | 0.0168 0.0108 0.0001 | 0.61 | 1.685 | 13 |
| 40 | Tl 58 | −0.0028 0.0000 0.0198 | 0.27 | 1.730 | 13 |
| 41 | O 1 | −0.0168 −0.0108 −0.0001 | 3.01 | 14.170 | 13 |
| 42 | O 1 | 0.0028 0.0000 −0.0198 | 1.43 | 7.417 | 13 |
| 43 | O 4 | −0.0168 −0.0108 −0.0001 | 4.55 | 21.393 | 13 |
| 44 | O 4 | 0.0028 0.0000 −0.0198 | 2.39 | 11.816 | 13 |
| 45 | O 7 | −0.0168 −0.0108 −0.0001 | 1.59 | 6.496 | 13 |
| 46 | O 7 | 0.0028 0.0000 −0.0198 | 6.90 | 35.440 | 14 |
| 47 | O 10 | −0.0168 −0.0108 −0.0001 | 4.49 | 21.255 | 13 |
| 48 | O 10 | 0.0028 0.0000 −0.0198 | 2.30 | 11.708 | 13 |
| 49 | O 13 | −0.0168 −0.0108 −0.0001 | 3.06 | 13.475 | 13 |
| 50 | O 13 | 0.0028 0.0000 −0.0198 | 1.47 | 6.954 | 14 |
| 51 | O 16 | −0.0168 −0.0108 −0.0001 | 5.92 | 28.279 | 13 |
| 52 | O 16 | 0.0028 0.0000 −0.0198 | 1.29 | 6.289 | 13 |
| 53 | O 19 | −0.0168 −0.0108 −0.0001 | 3.34 | 14.988 | 13 |
| 54 | O 19 | 0.0028 0.0000 −0.0198 | 1.35 | 7.022 | 13 |
| 55 | O 22 | −0.0168 −0.0108 −0.0001 | 4.44 | 20.656 | 13 |
| 56 | O 22 | 0.0028 0.0000 −0.0198 | 2.38 | 11.258 | 13 |
| 57 | O 25 | −0.0168 −0.0108 −0.0001 | 3.51 | 16.188 | 13 |
| 58 | O 25 | 0.0028 0.0000 −0.0198 | 1.59 | 7.424 | 13 |
| 59 | O 28 | −0.0168 −0.0108 −0.0001 | 1.76 | 7.467 | 13 |
| 60 | O 28 | 0.0028 0.0000 −0.0198 | 5.58 | 27.939 | 13 |
| 61 | O 31 | −0.0168 −0.0108 −0.0001 | 1.82 | 7.585 | 13 |
| 62 | O 31 | 0.0028 0.0000 −0.0198 | 6.61 | 32.693 | 13 |
| 63 | O 34 | −0.0168 −0.0108 −0.0001 | 1.71 | 6.630 | 13 |
| 64 | O 34 | 0.0028 0.0000 −0.0198 | 6.66 | 32.712 | 13 |
| 65 | K 37 | −0.0168 −0.0108 −0.0001 | 0.99 | 3.450 | 13 |
| 66 | K 37 | 0.0028 0.0000 −0.0198 | 0.41 | 2.095 | 13 |
| 67 | V 40 | −0.0168 −0.0108 −0.0001 | 7.92 | 37.900 | 13 |
| 68 | V 40 | 0.0028 0.0000 −0.0198 | 9.10 | 44.831 | 13 |
| 69 | V 43 | −0.0168 −0.0108 −0.0001 | 8.24 | 40.333 | 13 |
| 70 | V 43 | 0.0028 0.0000 −0.0198 | 5.07 | 25.478 | 13 |
| 71 | V 46 | −0.0168 −0.0108 −0.0001 | 7.57 | 37.144 | 13 |
| 72 | V 46 | 0.0028 0.0000 −0.0198 | 9.77 | 49.800 | 13 |
| 73 | V 49 | −0.0168 −0.0108 −0.0001 | 7.38 | 35.175 | 13 |
| 74 | V 49 | 0.0028 0.0000 −0.0198 | 9.13 | 45.828 | 13 |
| 75 | Ag 52 | −0.0168 −0.0108 −0.0001 | 0.90 | 2.751 | 13 |
| 76 | Ag 52 | 0.0028 0.0000 −0.0198 | 0.85 | 4.297 | 13 |
| 77 | Au 55 | −0.0168 −0.0108 −0.0001 | 2.42 | 10.231 | 13 |
| 78 | Au 55 | 0.0028 0.0000 −0.0198 | 3.34 | 17.188 | 13 |
| 79 | Tl 58 | −0.0168 −0.0108 −0.0001 | 0.65 | 1.687 | 13 |
| 80 | Tl 58 | 0.0028 0.0000 −0.0198 | 0.41 | 1.658 | 13 |

## The run that the report quotes

```
DAV:   7    -0.910157567594E+03   -0.87556E-04   -0.10330E-02  7752   0.691E-01    0.135E-01
DAV:   8    -0.910157685597E+03   -0.11800E-03   -0.21738E-03  7768   0.380E-01    0.119E-01
DAV:   9    -0.910157687032E+03   -0.14351E-05   -0.64330E-04  7640   0.236E-01    0.536E-02
DAV:  10    -0.910157689772E+03   -0.27396E-05   -0.23354E-04  7024   0.113E-01    0.275E-02
DAV:  11    -0.910157708514E+03   -0.18742E-04   -0.89703E-05  6192   0.648E-02    0.117E-02
DAV:  12    -0.910157712873E+03   -0.43591E-05   -0.31717E-05  5288   0.432E-02    0.606E-03
DAV:  13    -0.910157714153E+03   -0.12809E-05   -0.10368E-05  4048   0.245E-02
   1 F= -.91015771E+03 E0= -.91015771E+03  d E =-.676511E-71
```

```
  FREE ENERGIE OF THE ION-ELECTRON SYSTEM (eV)
  ---------------------------------------------------
  free  energy   TOTEN  =      -910.15771415 eV

  energy  without entropy=     -910.15771415  energy(sigma->0) =     -910.15771415
 POSITION                                       TOTAL-FORCE (eV/Angst)
 -----------------------------------------------------------------------------------
      1.74612      3.56013      3.00056         0.040559     -0.000000     -0.023290
     -6.53163      5.34020      2.97542        -0.009876      0.002054     -0.007245
      1.74612      7.12026      3.00056        -0.009876     -0.002054     -0.007245
     -3.05648      8.90033      4.29858        -0.164387      0.000000     -0.180550
     -3.05648      5.34020      4.29858        -0.001373     -0.001806     -0.001998
     -3.05648      1.78007      4.29858        -0.001373      0.001806     -0.001998
      1.77509      5.34020      7.41791        -0.006725      0.003539      0.013077
     -6.50266      7.12026      7.39277        -0.006725     -0.003539      0.013077
     -6.50266      3.56013      7.39277        -0.001571      0.000000      0.000486
     -0.25461      5.34020      2.38393        -0.001979     -0.002455     -0.000970
     -0.25461      1.78007      2.38393        -0.001979      0.002455     -0.000970
     -0.25461      8.90033      2.38393        -0.008851      0.000000     -0.006071
      4.46432      5.34020      6.23889         0.007457      0.012015      0.010851
     -3.81343      7.12027      6.21375         0.007457     -0.012015      0.010851
     -3.81343      3.56013      6.21375         0.004903     -0.000000      0.004449
     -1.73395      8.90033      6.54118         0.006306     -0.000000      0.008321
     -1.73395      5.34020      6.54118         0.003544     -0.001153      0.002937
     -1.73395      1.78007      6.54118         0.003544      0.001153      0.002937
      2.90448      3.56013      5.62240        -0.024024      0.000000      0.046293
     -5.37326      5.34020      5.59726         0.006399     -0.007079     -0.005522
      2.90448      7.12027      5.62240         0.006399      0.007079     -0.005522
      0.95693      5.34020      4.92268        -0.006470      0.001883     -0.000121
      0.95693      1.78007      4.92268        -0.006470     -0.001883     -0.000121
      0.95693      8.90033      4.92268         0.000041     -0.000000      0.004961
      3.28093      5.34020      3.59539         0.008417     -0.026762     -0.040560
     -4.99682      7.12027      3.57025         0.008417      0.026762     -0.040560
     -4.99682      3.56013      3.57025        -0.003235      0.000000      0.003422
     -3.82265      8.90033      8.20082        -0.009903      0.000000      0.032881
     -3.82265      5.34020      8.20082        -0.001152     -0.001176      0.009364
     -3.82265      1.78007      8.20082        -0.001152      0.001176      0.009364
      2.04362      5.34020      1.03080         0.009770     -0.004419     -0.008396
      2.04362      1.78007      1.03080         0.009770      0.004419     -0.008396
      2.04362      8.90033      1.03080        -0.000607      0.000000     -0.002341
      4.34876      3.56013      1.82598         0.217639     -0.000000     -0.619924
     -3.92899      5.34020      1.80084         0.007626      0.002199     -0.005528
      4.34876      7.12027      1.82598         0.007626     -0.002199     -0.005528
      7.24760      5.34020      4.42046        -0.003031     -0.004224      0.001952
     -1.03015      7.12027      4.39532        -0.003031      0.004224      0.001952
     -1.03015      3.56013      4.39532         0.000429     -0.000000      0.001701
      2.32168      5.34020      5.85458         0.025251     -0.054738     -0.020797
     -5.95607      7.12027      5.82944         0.025251      0.054738     -0.020797
     -5.95607      3.56013      5.82944         0.005898     -0.000000     -0.003716
     -3.36610      8.90033      6.50842        -0.024746      0.000000     -0.092634
     -3.36610      5.34020      6.50842        -0.011739      0.010093     -0.014432
     -3.36610      1.78007      6.50842        -0.011739     -0.010093     -0.014432
      3.84426      3.56013      3.37257        -0.120180     -0.000000      0.986844
     -4.43632      5.34020      3.36723        -0.008424      0.004171      0.004137
      3.84143      7.12027      3.39237        -0.008424     -0.004171      0.004137
      1.45995      5.34020      2.55891        -0.004280      0.028652      0.023250
      1.45995      1.78006      2.55891        -0.004280     -0.028652      0.023250
      1.45995      8.90033      2.55891         0.007671     -0.000000      0.009547
      4.41209      5.34020      0.25016         0.006536      0.025196     -0.032068
     -3.86566      7.12027      0.22502         0.006536     -0.025196     -0.032068
     -3.86566      3.56014      0.22502         0.003685     -0.000000     -0.000519
     -1.33800      8.90033      0.71689         0.017667     -0.000000     -0.011974
     -1.33800      5.34020      0.71689         0.004083     -0.000168     -0.005708
     -1.33800      1.78007      0.71689         0.004083      0.000168     -0.005708
     -0.24364      3.56013      8.26900         0.000135      0.000000     -0.002549
     -8.52138      5.34020      8.24386         0.002251      0.000617      0.000105
     -0.24364      7.12027      8.26900         0.002251     -0.000617      0.000105
 -----------------------------------------------------------------------------------
    total drift:                               -0.016659     -0.016456      0.006264
```

## Frequencies at the wave vectors that the supercell holds, in THz

(−0.333, −0.333, 0.000): 0.91 1.19 1.31 1.72 1.91 1.99 2.17 2.41 2.59 2.86 2.99 3.74 3.86 4.03 4.17 4.52 4.59 4.94 5.37 5.67 5.75 5.93 6.29 6.54 6.79 7.07 7.13 7.39 7.58 7.82 9.64 9.92 10.40 10.65 11.19 11.26 11.58 11.84 12.08 12.30 12.52 12.64 12.91 13.29 13.52 14.08 14.19 14.49 19.58 20.95 21.65 22.65 23.28 24.31 25.15 26.21 26.90 27.17 27.59 27.93

Further known sources of error: the phonons' missing dipole–dipole term.
